# Excerpts of the DFT runs: K16CaPb11Br32O4

Calculated with VASP (r²SCAN+rVV10).

The nominal charges in K16CaPb11Br32O4 are K +1, Ca +2, Pb +2, Br -1 and O -2.

VASP, the last line of OSZICAR for every state that had DFT:
polymorph F1, state F1-1, 64 atoms: 1 F= -.12969829E+04 E0= -.12969829E+04  d E =-.530999E-24
    E0 / atoms = -1296.98290 / 64 = -20.26536 eV
polymorph F1, state F1-40, 64 atoms: 1 F= -.12967929E+04 E0= -.12967929E+04  d E =-.477613E-34
    E0 / atoms = -1296.79290 / 64 = -20.26239 eV
polymorph F1, state F1-201, 64 atoms: 1 F= -.12964925E+04 E0= -.12964925E+04  d E =-.516675E-24
    E0 / atoms = -1296.49250 / 64 = -20.25770 eV
polymorph F3, state F3-1, 64 atoms: 1 F= -.12962902E+04 E0= -.12962902E+04  d E =-.452523E-31
    E0 / atoms = -1296.29020 / 64 = -20.25453 eV
polymorph F2, state F2-1, 64 atoms: 1 F= -.12962608E+04 E0= -.12962608E+04  d E =-.495809E-70
    E0 / atoms = -1296.26080 / 64 = -20.25408 eV
polymorph F3, state F3-15, 64 atoms: 1 F= -.12962236E+04 E0= -.12962236E+04  d E =-.657003E-49
    E0 / atoms = -1296.22360 / 64 = -20.25349 eV
polymorph S242, state S242, 64 atoms: 1 F= -.12962138E+04 E0= -.12962138E+04  d E =-.615233E-30
    E0 / atoms = -1296.21380 / 64 = -20.25334 eV
polymorph F1, state F1-711, 64 atoms: 1 F= -.12961955E+04 E0= -.12961955E+04  d E =-.624413E-21
    E0 / atoms = -1296.19550 / 64 = -20.25305 eV
polymorph S274, state S274, 64 atoms: 1 F= -.12961436E+04 E0= -.12961436E+04  d E =-.750399E-38
    E0 / atoms = -1296.14360 / 64 = -20.25224 eV
polymorph S232, state S232, 64 atoms: 1 F= -.12961427E+04 E0= -.12961427E+04  d E =-.352747E-37
    E0 / atoms = -1296.14270 / 64 = -20.25223 eV
polymorph F2, state F2-5, 64 atoms: 1 F= -.12960820E+04 E0= -.12960820E+04  d E =-.155744E-48
    E0 / atoms = -1296.08200 / 64 = -20.25128 eV
polymorph F3, state F3-36, 64 atoms: 1 F= -.12960003E+04 E0= -.12960003E+04  d E =-.892454E-27
    E0 / atoms = -1296.00030 / 64 = -20.25000 eV
polymorph F2, state F2-23, 64 atoms: 1 F= -.12958470E+04 E0= -.12958470E+04  d E =-.267469-103
    E0 / atoms = -1295.84700 / 64 = -20.24761 eV
polymorph F3, state F3-219, 64 atoms: 1 F= -.12958089E+04 E0= -.12958089E+04  d E =-.835682E-51
    E0 / atoms = -1295.80890 / 64 = -20.24701 eV
polymorph S682, state S682, 64 atoms: 1 F= -.12957435E+04 E0= -.12957435E+04  d E =-.458909E-41
    E0 / atoms = -1295.74350 / 64 = -20.24599 eV
polymorph F2, state F2-136, 64 atoms: 1 F= -.12954992E+04 E0= -.12954992E+04  d E =-.484011E-17
    E0 / atoms = -1295.49920 / 64 = -20.24217 eV
polymorph S1656, state S1656, 64 atoms: 1 F= -.12954665E+04 E0= -.12954665E+04  d E =-.376304E-32
    E0 / atoms = -1295.46650 / 64 = -20.24166 eV
polymorph S2336, state S2336, 64 atoms: 1 F= -.12944803E+04 E0= -.12944803E+04  d E =-.757973E-94
    E0 / atoms = -1294.48030 / 64 = -20.22625 eV
polymorph F1, state F1-SQS, 64 atoms: 1 F= -.12917073E+04 E0= -.12917073E+04  d E =-.182288E-32
    E0 / atoms = -1291.70730 / 64 = -20.18293 eV
The same for the competing phases that are in no reaction up to 1200 K:
PbO, 8 atoms: 1 F= -.25541035E+03 E0= -.25541035E+03  d E =-.961023E-86
    E0 / atoms = -255.41035 / 8 = -31.92629 eV
PbO (a lone molecule), 2 atoms: 1 F= -.60481561E+02 E0= -.60481561E+02  d E =-.414032-135
    E0 / atoms = -60.48156 / 2 = -30.24078 eV
KBr (a lone molecule), 2 atoms: 1 F= -.23031790E+02 E0= -.23031790E+02  d E =-.502212E-15
    E0 / atoms = -23.03179 / 2 = -11.51590 eV

VASP's OSZICAR for state F1-1:
       N       E                     dE             d eps       ncg     rms          rms(c)
DAV:   1    -0.129711587778E+04   -0.12971E+04   -0.99190E+00  8424   0.126E+01    0.319E+00
DAV:   2    -0.129700421314E+04    0.11166E+00   -0.15557E+00 11008   0.663E+00    0.249E+00
DAV:   3    -0.129699813573E+04    0.60774E-02   -0.28176E-01 12480   0.174E+00    0.153E+00
DAV:   4    -0.129698661802E+04    0.11518E-01   -0.48243E-02 11304   0.100E+00    0.689E-01
DAV:   5    -0.129698369525E+04    0.29228E-02   -0.37229E-02 11536   0.569E-01    0.260E-01
DAV:   6    -0.129698385122E+04   -0.15597E-03   -0.16174E-02 12328   0.421E-01    0.228E-01
DAV:   7    -0.129698319872E+04    0.65250E-03   -0.26546E-03 10784   0.218E-01    0.125E-01
DAV:   8    -0.129698295050E+04    0.24822E-03   -0.18447E-03 10776   0.115E-01    0.479E-02
DAV:   9    -0.129698291384E+04    0.36666E-04   -0.25705E-04 10816   0.646E-02    0.273E-02
DAV:  10    -0.129698289449E+04    0.19349E-04   -0.90323E-05  7664   0.356E-02    0.159E-02
DAV:  11    -0.129698289267E+04    0.18228E-05   -0.10527E-04  7568   0.307E-02
   1 F= -.12969829E+04 E0= -.12969829E+04  d E =-.530999E-24

VASP's OUTCAR for state F1-1, positions and forces, with the atoms in the order O O O O K K K K K K K K K K K K K K K K Ca Br Br Br Br Br Br Br Br Br Br Br Br Br Br Br Br Br Br Br Br Br Br Br Br Br Br Br Br Br Br Br Br Pb Pb Pb Pb Pb Pb Pb Pb Pb Pb Pb:
 POSITION                                       TOTAL-FORCE (eV/Angst)
 -----------------------------------------------------------------------------------
     -0.10427      1.62871     15.61939         0.005424      0.001974      0.007418
      1.28454      1.78396      9.21160         0.016881      0.007404      0.012822
      1.65740      4.05485      7.67697        -0.001010      0.012323      0.002557
      3.06177      4.29637      1.24503         0.005423     -0.000814      0.001078
      5.06764     -1.78894      9.98144        -0.001400     -0.000035     -0.001062
      4.05940      4.44591     11.93366         0.000149      0.002860      0.002742
     -0.92454      0.57765      2.13067         0.001460      0.000880      0.000256
      6.65965      2.77833      5.95719         0.002534      0.003690     -0.002269
      2.08464      8.97184      5.24657        -0.000196      0.000651      0.000943
     -2.22549      8.79009      0.34640        -0.004101     -0.000110      0.004308
     -3.02918     -2.04974     15.36086         0.001421      0.001477      0.003387
     -4.35571      2.44761     10.30986        -0.002842      0.001092     -0.000388
      6.62783      0.56909      1.79110        -0.004010     -0.003992      0.000911
     -0.15556      4.48359      5.52766        -0.001691      0.001316      0.000142
      5.74964      6.86735      3.77519        -0.001970     -0.003158      0.003544
      9.13243     -1.95196     10.11596        -0.000206      0.000559      0.002795
      5.08967      0.37490     14.00921        -0.000572      0.003375      0.000641
      0.43959      6.81901     13.42071        -0.004998     -0.001821     -0.003653
     -3.82846      6.38616      8.45522         0.001504     -0.000382     -0.001310
     -2.71420      4.94446      2.12928        -0.000607      0.001086     -0.000848
      1.17710      3.44408     15.66592         0.009310      0.009912      0.000215
      1.92976      6.33359     10.52102         0.001348     -0.000541      0.000055
     -3.31887      5.93538      5.22468        -0.002291     -0.000073      0.001263
      8.92178      0.96082      4.66741        -0.001197     -0.000578     -0.007565
      3.67849      1.12370      0.35846         0.004588     -0.007012     -0.008064
     -0.50838      7.66624      3.21319         0.011328     -0.006416     -0.019061
     -3.78976      1.08802     15.77856        -0.001855      0.004313      0.000283
      7.32502     -0.04998      8.07630        -0.005083     -0.002679      0.003936
     -5.58972      6.90302     11.16349        -0.004781      0.002104     -0.001798
     -1.48857      4.74658     15.17179         0.006050      0.004869     -0.004651
      2.92780      5.45992      4.61751        -0.002835     -0.001628      0.001216
      6.02033      3.62269      2.85754         0.003862      0.002590      0.002066
     -0.66129     -0.99819     13.55006        -0.007632     -0.005660     -0.007654
      4.81869      0.31529      4.71434        -0.002178      0.004241     -0.000140
      3.11286     -2.01989     12.83449        -0.004208      0.002353     -0.002128
      0.14622      3.51344      2.48397        -0.000633     -0.003326      0.001692
      5.23889      4.32516      8.43681         0.000168     -0.001671     -0.002987
      3.68217      8.80699      2.23136         0.002217     -0.000177      0.001135
     -4.98189      3.55597     13.33671         0.000849     -0.000487      0.002707
      7.22294     -1.27579     12.49956        -0.002364      0.001141      0.000299
      3.08255      5.56219     15.10852        -0.000324      0.004094     -0.001939
      5.16916      8.38413      6.78171         0.004313      0.001714      0.001971
     -2.29627      3.41407      7.73560         0.004301      0.001378      0.003528
      8.79031      2.39359      0.11598        -0.001268     -0.004804      0.002845
     -3.94232      9.29802      2.99153        -0.001314      0.001267      0.002472
     -0.00805      7.28349      7.18808        -0.001838      0.000811      0.001666
      1.20191      2.93748     12.75943        -0.002901     -0.001959      0.000183
      4.30030      1.29789     10.87845        -0.000194      0.004796     -0.000441
      0.94315      1.24684      5.55699        -0.008784     -0.002820     -0.003492
     -2.11973      5.28832     11.27071         0.009904     -0.002859     -0.015149
      2.17782     -1.34797      8.47944         0.000645     -0.001984     -0.010388
     -1.53127      1.00381     10.55821         0.004021     -0.000976      0.002017
      6.75801      6.67664      0.29991        -0.002356     -0.004910      0.000948
      3.13967      2.79337      2.83853        -0.002760     -0.006810      0.008481
      1.18644     -0.35596     15.74399         0.013370     -0.016438     -0.007125
      2.74855      5.93378      7.63289         0.012313     -0.002489     -0.007281
      1.90738      6.16871      1.44729        -0.015942      0.006568      0.012965
     -2.17672      8.83385      5.21258        -0.001799      0.004159      0.016668
     -1.52827      1.84879     13.84200        -0.013238      0.007915     -0.016351
      1.46317      0.29468     10.82163        -0.011898     -0.014731      0.003177
      2.81135      2.08174      7.67107         0.002003     -0.008833     -0.016796
      0.25201      3.73035      9.46666        -0.018628      0.004749      0.007573
     -3.74742      6.38657     13.27291         0.002646      0.002839      0.013675
     -1.47430      0.50789      7.21455         0.013869     -0.000322      0.005961
 -----------------------------------------------------------------------------------
    total drift:                                0.000466      0.004168     -0.000899
